# A shear to the peak of the stress for S19: Os5Pd3

Its self-consistent runs, the preliminary ones and those for corrections included. Energies and band edges depend on the cutoff and k-points, and different programs and functionals share no zero
| Program | Functional | Cutoff (eV) | Cell | Å³/atom | k-points | Energy (eV) | Pressure (GPa) | Largest force (eV/Å) |
| --- | --- | --- | --- | --- | --- | --- | --- | --- |
| Our DFT code | r2scan+rvv10 | 500 | Os5Pd3 | 14.198 | 48 | −77926.06468 | 0.004 | 0.0018 |
| Our DFT code | r2scan+rvv10 | 500 | Os5Pd3 | 14.198 | 74 | −77926.06118 | 0.049 | 0.0332 |
| Our DFT code | r2scan+rvv10 | 500 | Os5Pd3 | 14.198 | 180 | −77926.06002 | 0.047 | 0.0004 |
| Our DFT code | r2scan+rvv10 | 500 | Os5Pd3 | 14.340 | 180 | −77926.03897 | −3.098 | 0.0006 |
| Our DFT code | r2scan+rvv10 | 500 | Os5Pd3 | 14.340 | 324 | −77926.03935 | −3.106 | 0.0016 |
| Our DFT code | r2scan+rvv10 | 500 | Os5Pd3 | 14.340 | 180 | −77926.04400 | −2.752 | 0.0006 |
| Our DFT code | r2scan+rvv10 | 500 | Os5Pd3 | 14.202 | 324 | −77926.06015 | −0.003 | 0.0005 |
| Our DFT code | r2scan+rvv10 | 500 | Os5Pd3 | 14.201 | 324 | −77926.06015 | 0.005 | 0.0014 |
| Our DFT code | r2scan+rvv10 | 500 | Os5Pd3 | 14.211 | 324 | −77926.01285 | 0.195 | 0.0008 |
| Our DFT code | r2scan+rvv10 | 500 | Os5Pd3 | 14.221 | 324 | −77926.01342 | −0.089 | 0.0004 |
| Our DFT code | r2scan+rvv10 | 500 | Os5Pd3 | 14.218 | 324 | −77926.01344 | −0.014 | 0.0009 |
| Our DFT code | r2scan+rvv10 | 500 | Os5Pd3 | 14.217 | 324 | −77926.01344 | 0.001 | 0.0011 |
| Our DFT code | r2scan+rvv10 | 500 | Os5Pd3 | 14.205 | 324 | −77926.04384 | 0.073 | 0.0009 |
| Our DFT code | r2scan+rvv10 | 500 | Os5Pd3 | 14.208 | 324 | −77926.04389 | −0.019 | 0.0008 |
| Our DFT code | r2scan+rvv10 | 500 | Os5Pd3 | 14.208 | 324 | −77926.04389 | 0.002 | 0.0015 |
| Our DFT code | r2scan+rvv10 | 500 | Os5Pd3 | 14.214 | 324 | −77926.01924 | 0.076 | 0.0006 |
| Our DFT code | r2scan+rvv10 | 500 | Os5Pd3 | 14.216 | 324 | −77926.01925 | 0.029 | 0.0016 |
| Our DFT code | r2scan+rvv10 | 500 | Os5Pd3 | 14.217 | 324 | −77926.01925 | 0.007 | 0.0009 |
| Our DFT code | r2scan+rvv10 | 500 | Os5Pd3 | 14.227 | 324 | −77926.01317 | −0.190 | 0.0017 |
| Our DFT code | r2scan+rvv10 | 500 | Os5Pd3 | 14.215 | 324 | −77926.01343 | 0.047 | 0.0063 |
| Our DFT code | r2scan+rvv10 | 500 | Os5Pd3 | 14.218 | 324 | −77926.01343 | −0.009 | 0.0076 |
| Our DFT code | r2scan+rvv10 | 500 | Os5Pd3 | 14.213 | 324 | −77926.03233 | −0.012 | 0.0005 |
| Our DFT code | r2scan+rvv10 | 500 | Os5Pd3 | 14.222 | 324 | −77926.00624 | 0.068 | 0.0012 |
| Our DFT code | r2scan+rvv10 | 500 | Os5Pd3 | 14.226 | 324 | −77926.00623 | −0.009 | 0.0045 |
